# Local structure and the atoms' vibrations: Y12ZnSn4, polymorph S16

Y12ZnSn4 is treated as an alloy, with no charges.

Local structure and the atoms' vibrations of polymorph S16: near contacts, from the learned potential's harmonic phonons
| Pair | Contacts in the primitive cell | Mean length (Å) | Static variance (Å²) | Thermal σ² at 20 K (Å²) | At 300 K | Range of lengths (Å) | Range of σ² at 300 K |
| --- | --- | --- | --- | --- | --- | --- | --- |
| Y–Zn | 7 | 3.066 | 0.0138 | 0.0035 | 0.0129 | 2.951 to 3.200 | 0.0093 to 0.0171 |
| Y–Y from 3.34 Å | 45 | 3.530 | 0.0161 | 0.0030 | 0.0118 | 3.344 to 3.746 | 0.0086 to 0.0174 |
| Y–Y from 3.96 Å | 10 | 4.040 | 0.0029 | 0.0039 | 0.0196 | 3.958 to 4.086 | 0.0177 to 0.0285 |
| Y–Sn | 40 | 3.289 | 0.0167 | 0.0029 | 0.0120 | 3.110 to 3.568 | 0.0074 to 0.0204 |

The atoms' vibrations in S16, where β is the reduced partition function ratio for a nominal isotope one unit heavier than the element's mean mass
| Element | Kinetic energy at 300 K (meV) | Mean force constant (N/m) | 1000 ln β per mass unit at 300 K | At 600 K |
| --- | --- | --- | --- | --- |
| Zn | 39.95 | 61 | 0.68 | 0.17 |
| Y | 39.95 | 83 | 0.50 | 0.13 |
| Sn | 39.66 | 84 | 0.29 | 0.07 |

Limits and warnings
The motion is harmonic, so the peaks are symmetric. These values have no error bar of their own. In a shaken cell the potential's harmonic forces are 0.99 times r²SCAN+rVV10's, and σ² goes as the inverse square root of that ratio when cold and as its inverse when hot.

Wall time and hardware
The phonons, the pair distributions and the neutron spectra together, in the learned potential, for S16 (17 atoms in the cell): 16 s on one H100 and 20 CPU cores, both shared with up to five other calculations.
